# Phonons of SiF4 in DFT: Y2Si3Se3F30

Calculated with VASP (r²SCAN+rVV10) and phonopy.

## The displacements

| Run | Atom | Displacement (Å) | Energy above the undisplaced cell (meV) | Restoring force over displacement (eV/Å²) | Electronic steps |
| --- | --- | --- | --- | --- | --- |
| 1 | F 1 | 0.0000 0.0000 0.0200 | 3.02 | 15.699 | 9 |
| 2 | Si 65 | 0.0000 0.0000 0.0200 | 11.13 | 55.557 | 9 |
| 3 | F 1 | 0.0000 0.0000 −0.0200 | 3.30 | 15.279 | 9 |
| 4 | Si 65 | 0.0000 0.0000 −0.0200 | 11.13 | 55.557 | 9 |

## The run that the report quotes

```
DAV:   3    -0.589705389177E+03    0.15097E-01   -0.22936E-01   968   0.121E+00    0.139E+00
DAV:   4    -0.589700835994E+03    0.45532E-02   -0.33761E-02   976   0.932E-01    0.308E-01
DAV:   5    -0.589700973801E+03   -0.13781E-03   -0.10597E-03  1000   0.114E-01    0.524E-02
DAV:   6    -0.589701048403E+03   -0.74602E-04   -0.21762E-04  1032   0.467E-02    0.682E-02
DAV:   7    -0.589701075330E+03   -0.26927E-04   -0.22012E-05   856   0.221E-02    0.156E-02
DAV:   8    -0.589701085031E+03   -0.97010E-05   -0.66475E-06   536   0.187E-02    0.941E-03
DAV:   9    -0.589701083112E+03    0.19198E-05   -0.26016E-06   488   0.991E-03
   1 F= -.58970108E+03 E0= -.58970108E+03  d E =-.126581E-15
```

```
  FREE ENERGIE OF THE ION-ELECTRON SYSTEM (eV)
  ---------------------------------------------------
  free  energy   TOTEN  =      -589.70108311 eV

  energy  without entropy=     -589.70108311  energy(sigma->0) =     -589.70108311
 POSITION                                       TOTAL-FORCE (eV/Angst)
 -----------------------------------------------------------------------------------
     -1.70529      1.70529      1.70529         0.001640     -0.001640      0.004663
     -4.31312      4.31312      4.31312        -0.008720      0.008720      0.007022
     -6.92096      6.92096      6.92096        -0.006446      0.006446      0.006518
     -9.52879      9.52879      9.52879        -0.208929      0.208929      0.280359
     -9.52879      9.52879      4.31312        -0.007800      0.007800     -0.000090
     -1.70529      1.70529      6.92096        -0.011836      0.011836      0.004578
     -4.31312      4.31312      9.52879        -0.010127      0.010127      0.012201
     -6.92096      6.92096      1.70529        -0.012557      0.012557      0.010215
     -9.52879      4.31312      9.52879        -0.009879      0.010686      0.013793
     -1.70529      6.92096      1.70529        -0.006851      0.013699      0.008412
     -4.31312      9.52879      4.31312        -0.008209      0.008494      0.005923
     -6.92096      1.70529      6.92096        -0.005489      0.009341      0.005343
     -6.92096      1.70529      1.70529        -0.013699      0.006851      0.008412
     -9.52879      4.31312      4.31312        -0.008494      0.008209      0.005923
     -1.70529      6.92096      6.92096        -0.009341      0.005489      0.005343
     -4.31312      9.52879      9.52879        -0.010686      0.009879      0.013793
     -9.52879      0.90255      0.90255         0.207040      0.207040      0.269861
     -1.70529      3.51038      3.51038        -0.008438     -0.012295     -0.012683
     -4.31312      6.11822      6.11822        -0.009872     -0.009872     -0.011808
     -6.92096      8.72605      8.72605        -0.004026     -0.010952     -0.009646
     -6.92096      8.72605      3.51038        -0.012295     -0.008438     -0.012683
     -9.52879      0.90255      6.11822        -0.010763     -0.010763     -0.018821
     -1.70529      3.51038      8.72605        -0.010952     -0.004026     -0.009646
     -4.31312      6.11822      0.90255        -0.008470     -0.008470     -0.006637
     -6.92096      3.51038      8.72605        -0.005225     -0.005225     -0.007792
     -9.52879      6.11822      0.90255        -0.008688     -0.007894     -0.005033
     -1.70529      8.72605      3.51038        -0.005872     -0.005872     -0.013376
     -4.31312      0.90255      6.11822        -0.010359     -0.010073     -0.012897
     -4.31312      0.90255      0.90255        -0.007894     -0.008688     -0.005033
     -6.92096      3.51038      3.51038        -0.011311     -0.011311     -0.011478
     -9.52879      6.11822      6.11822        -0.010073     -0.010359     -0.012897
     -1.70529      8.72605      8.72605        -0.019204     -0.019204     -0.013250
     -0.90255      0.90255      4.31312         0.007800     -0.007800     -0.000090
     -3.51038      3.51038      6.92096         0.006446     -0.006446      0.006518
     -6.11822      6.11822      9.52879         0.010127     -0.010127      0.012201
     -8.72605      8.72605      1.70529        -0.001640      0.001640      0.004663
     -8.72605      8.72605      6.92096         0.011836     -0.011836      0.004578
     -0.90255      0.90255      9.52879         0.208929     -0.208929      0.280359
     -3.51038      3.51038      1.70529         0.012557     -0.012557      0.010215
     -6.11822      6.11822      4.31312         0.008720     -0.008720      0.007022
     -8.72605      3.51038      1.70529         0.006851     -0.013699      0.008412
     -0.90255      6.11822      4.31312         0.008494     -0.008209      0.005923
     -3.51038      8.72605      6.92096         0.005489     -0.009341      0.005343
     -6.11822      0.90255      9.52879         0.010686     -0.009879      0.013793
     -6.11822      0.90255      4.31312         0.008209     -0.008494      0.005923
     -8.72605      3.51038      6.92096         0.009341     -0.005489      0.005343
     -0.90255      6.11822      9.52879         0.009879     -0.010686      0.013793
     -3.51038      8.72605      1.70529         0.013699     -0.006851      0.008412
     -8.72605      1.70529      8.72605         0.019204      0.019204     -0.013250
     -0.90255      4.31312      0.90255         0.008688      0.007894     -0.005033
     -3.51038      6.92096      3.51038         0.011311      0.011311     -0.011478
     -6.11822      9.52879      6.11822         0.010359      0.010073     -0.012897
     -6.11822      9.52879      0.90255         0.007894      0.008688     -0.005033
     -8.72605      1.70529      3.51038         0.005872      0.005872     -0.013376
     -0.90255      4.31312      6.11822         0.010073      0.010359     -0.012897
     -3.51038      6.92096      8.72605         0.005225      0.005225     -0.007792
     -6.11822      4.31312      6.11822         0.009872      0.009872     -0.011808
     -8.72605      6.92096      8.72605         0.010952      0.004026     -0.009646
     -0.90255      9.52879      0.90255        -0.207040     -0.207040      0.269861
     -3.51038      1.70529      3.51038         0.012295      0.008438     -0.012683
     -3.51038      1.70529      8.72605         0.004026      0.010952     -0.009646
     -6.11822      4.31312      0.90255         0.008470      0.008470     -0.006637
     -8.72605      6.92096      3.51038         0.008438      0.012295     -0.012683
     -0.90255      9.52879      6.11822         0.010763      0.010763     -0.018821
      0.00000      0.00000      0.02000         0.000000     -0.000000     -1.111137
     -2.60784      2.60784      2.60784        -0.015037      0.015037      0.010720
     -5.21567      5.21567      5.21567         0.000000     -0.000000      0.008726
     -7.82351      7.82351      7.82351        -0.014971      0.014971      0.010853
     -7.82351      7.82351      2.60784         0.015037     -0.015037      0.010720
      0.00000      0.00000      5.21567         0.000000     -0.000000      0.038271
     -2.60784      2.60784      7.82351         0.014971     -0.014971      0.010853
     -5.21567      5.21567      0.00000         0.000000     -0.000000     -0.010305
     -7.82351      2.60784      7.82351        -0.014901     -0.014901      0.010695
      0.00000      5.21567      0.00000         0.000000     -0.000000     -0.016941
     -2.60784      7.82351      2.60784        -0.014967     -0.014967      0.010563
     -5.21567      0.00000      5.21567         0.000000     -0.000000      0.012741
     -5.21567      0.00000      0.00000         0.000000     -0.000000     -0.016941
     -7.82351      2.60784      2.60784         0.014967      0.014967      0.010563
      0.00000      5.21567      5.21567         0.000000     -0.000000      0.012741
     -2.60784      7.82351      7.82351         0.014901      0.014901      0.010695
 -----------------------------------------------------------------------------------
    total drift:                                0.000000     -0.000001      0.000316
```

## Frequencies at the wave vectors that the supercell holds, in THz

(0.500, 0.500, 0.500): 1.17 1.17 1.17 3.57 3.57 3.57 8.63 8.63 10.92 10.92 10.92 23.75 30.57 30.57 30.57

(0.500, 0.500, 0.000): 1.32 1.97 2.51 2.80 3.12 3.52 7.96 8.06 11.00 11.09 11.40 23.63 29.32 29.83 31.19

(−0.250, −0.250, 0.250): 1.83 1.83 2.35 2.68 3.27 3.27 8.00 8.16 10.96 10.96 11.68 23.63 29.82 29.82 31.11

(−0.250, −0.250, −0.250): 2.34 2.34 2.34 2.81 2.81 2.81 7.96 7.96 11.22 11.22 11.22 23.65 30.09 30.09 30.09

Further known sources of error: the phonons' missing dipole–dipole term.
